# A search for the whole electrode reaction for F1-1: RbMg2Tl4HgI10

Its self-consistent runs, the preliminary ones and those for corrections included. Energies and band edges depend on the cutoff and k-points, and different programs and functionals share no zero
| Program | Functional | Cutoff (eV) | Cell | Å³/atom | k-points | Energy (eV) | Pressure (GPa) | Largest force (eV/Å) |
| --- | --- | --- | --- | --- | --- | --- | --- | --- |
| VASP | r2scan+rvv10 (spin) | 500 | Hg2I2 | 38.047 | 8 | −147.15864 |  | 0.0830 |
| VASP | r2scan+rvv10 | 600 | Hg2I2 | 35.786 | 6 | −147.21020 | −0.031 | 0.0011 |
| VASP | r2scan+rvv10 | 600 | Hg2I2 | 35.786 | 20 | −147.23502 | −0.047 | 0.0336 |
| VASP | r2scan+rvv10 (spin) | 500 | Rb4Mg4I12 | 38.089 | 5 | −400.24594 |  | 0.0446 |
| VASP | r2scan+rvv10 | 600 | Rb4Mg4I12 | 37.175 | 4 | −400.28559 | 0.005 | 0.0042 |
| VASP | r2scan+rvv10 | 600 | Rb4Mg4I12 | 37.175 | 14 | −400.29564 | −0.006 | 0.0042 |
| VASP | r2scan+rvv10 (spin) | 500 | Tl8Mg2I12 | 38.401 | 4 | −739.97210 |  | 0.0700 |
| VASP | r2scan+rvv10 | 600 | Tl8Mg2I12 | 36.586 | 3 | −740.09850 | 0.022 | 0.0115 |
| VASP | r2scan+rvv10 | 600 | Tl8Mg2I12 | 36.586 | 9 | −740.14192 | −0.019 | 0.0382 |
| VASP | r2scan+rvv10 (spin) | 500 | Tl8Hg2I12 | 38.517 | 4 | −824.30363 |  | 0.1247 |
| VASP | r2scan+rvv10 | 600 | Tl8Hg2I12 | 37.020 | 3 | −824.35191 | 0.046 | 0.0300 |
| VASP | r2scan+rvv10 | 600 | Tl8Hg2I12 | 37.020 | 9 | −824.46709 | −0.034 | 0.0421 |
| VASP | r2scan+rvv10 (spin) | 500 | Rb8Mg2I12 | 44.850 | 4 | −461.84681 |  | 0.0264 |
| VASP | r2scan+rvv10 | 600 | Rb8Mg2I12 | 43.267 | 2 | −461.90608 | 0.022 | 0.0085 |
| VASP | r2scan+rvv10 | 600 | Rb8Mg2I12 | 43.267 | 6 | −461.91728 | 0.013 | 0.0071 |
| VASP | r2scan+rvv10 (spin) | 500 | Mg4Tl4I12 | 36.178 | 5 | −539.10993 |  | 0.0455 |
| VASP | r2scan+rvv10 | 600 | Mg4Tl4I12 | 35.036 | 4 | −539.16851 | 0.041 | 0.0116 |
| VASP | r2scan+rvv10 | 600 | Mg4Tl4I12 | 35.036 | 14 | −539.17511 | 0.021 | 0.0189 |
| VASP | r2scan+rvv10 (spin) | 500 | Li1I1 | 26.575 | 10 | −31.13830 |  | 0.0000 |
| VASP | r2scan+rvv10 | 600 | Li1I1 | 26.802 | 8 | −31.13117 | −0.007 | 0.0000 |
| VASP | r2scan+rvv10 | 600 | Li1I1 | 26.802 | 20 | −31.14551 | −0.154 | 0.0000 |
| VASP | r2scan+rvv10 (spin) | 500 | Li2Mg2 | 20.220 | 16 | −16.35180 |  | 0.0297 |
| VASP | r2scan+rvv10 | 600 | Li2Mg2 | 20.076 | 24 | −16.35691 | 0.005 | 0.0063 |
| VASP | r2scan+rvv10 | 600 | Li2Mg2 | 20.076 | 245 | −16.38837 | −0.065 | 0.0062 |
| VASP | r2scan+rvv10 (spin) | 500 | Li26Tl6 | 18.381 | 3 | −428.03733 |  | 0.1076 |
| VASP | r2scan+rvv10 | 600 | Li26Tl6 | 18.016 | 3 | −428.42109 | 0.024 | 0.0071 |
| VASP | r2scan+rvv10 | 600 | Li26Tl6 | 18.016 | 10 | −428.09430 | −0.121 | 0.0305 |
| VASP | r2scan+rvv10 (spin) | 500 | Li8Mg4Hg4 | 18.179 | 4 | −247.63498 |  | 0.0960 |
| VASP | r2scan+rvv10 (spin) | 600 | Li8Mg4Hg4 | 17.900 | 6 | −248.07853 | 0.032 | 0.0076 |
| VASP | r2scan+rvv10 (spin) | 600 | Li8Mg4Hg4 | 17.901 | 6 | −248.07848 | 0.051 | 0.0076 |
| VASP | r2scan+rvv10 | 600 | Li8Mg4Hg4 | 17.900 | 19 | −248.17669 | −0.223 | 0.0126 |
| VASP | r2scan+rvv10 (spin) | 500 | Rb8Li4I12 | 42.138 | 4 | −473.85580 |  | 0.0367 |
| VASP | r2scan+rvv10 | 600 | Rb8Li4I12 | 40.870 | 4 | −473.93237 | 0.016 | 0.0098 |
| VASP | r2scan+rvv10 | 600 | Rb8Li4I12 | 40.870 | 12 | −473.93572 | 0.006 | 0.0066 |
| VASP | r2scan+rvv10 (spin) | 500 | Li3Tl1 | 18.099 | 8 | −65.79491 |  | 0.0000 |
| VASP | r2scan+rvv10 (spin) | 600 | Li3Tl1 | 18.146 | 10 | −65.77781 | −0.000 | 0.0000 |
| VASP | r2scan+rvv10 (spin) | 600 | Li3Tl1 | 18.147 | 10 | −65.77781 | −0.007 | 0.0000 |
| VASP | r2scan+rvv10 | 600 | Li3Tl1 | 18.146 | 72 | −65.81104 | −0.150 | 0.0000 |
| VASP | r2scan+rvv10 (spin) | 500 | Li1Mg2Hg1 | 18.904 | 8 | −61.98316 |  | 0.0000 |
| VASP | r2scan+rvv10 | 600 | Li1Mg2Hg1 | 18.721 | 10 | −61.99374 | −0.006 | 0.0000 |
| VASP | r2scan+rvv10 | 600 | Li1Mg2Hg1 | 18.721 | 56 | −61.98173 | 0.013 | 0.0000 |
